# The study of a defect in HSE06 for F1-1: CsAlSnAs2

Its self-consistent runs, the preliminary ones and those for corrections included. Energies and band edges depend on the cutoff and k-points, and different programs and functionals share no zero. A gap that is reported also takes in k-points off these meshes
| Program | Functional | Cutoff (eV) | Cell | Å³/atom | k-points | Energy (eV) | Band edges on its mesh (eV) | Pressure (GPa) | Largest force (eV/Å) |
| --- | --- | --- | --- | --- | --- | --- | --- | --- | --- |
| Our DFT code | r2scan+rvv10 | 500 | Cs4Al4Sn4As8 | 30.432 | 9 | −87959.02618 | 6.9259 7.9231 | −0.066 | 0.0405 |
| Our DFT code | r2scan+rvv10 | 500 | Cs4Al4Sn4As8 | 30.378 | 14 | −87959.05332 | 6.9328 7.9698 | 0.004 | 0.0040 |
| Our DFT code | r2scan+rvv10 | 500 | Cs4Al4Sn4As8 | 30.378 | 20 | −87959.05334 | 6.9328 7.9698 | 0.004 | 0.0042 |
| Our DFT code | r2scan (the frozen core as stored) | 500 | Cs4Al4Sn4As8 | 30.378 | 9 | −87987.43513 | 6.9560 8.0264 | 0.638 | 0.0632 |
| Our DFT code | r2scan (the frozen core as stored) | 500 | Cs4Al4Sn4As8 | 30.378 | 20 | −87987.45555 | 6.9547 8.0252 | 0.634 | 0.0559 |
| Our DFT code | r2scan (the frozen core as stored) | 500 | Cs4Al4Sn4As8 | 30.378 | 20 | −87987.45555 | 6.9547 8.0252 |  |  |
| Our DFT code | hse06 (the frozen core as stored) | 500 | Cs4Al4Sn4As8 | 30.378 | 6 | −87835.63512 | 6.7907 8.1024 |  |  |
| Our DFT code | r2scan (the frozen core as stored) | 500 | Cs4Al4Sn4As8 | 30.378 | 17 | −87987.45492 | 6.9548 8.0253 | 0.633 | 0.0544 |
| VASP | r2scan | 330 | Cs4Al4Sn4As8 | 30.378 | 17 | −354.45939 |  | 0.570 | 0.0437 |
| VASP | r2scan+rvv10 | 330 | Cs4Al4Sn4As8 | 30.378 | 17 | −350.02706 |  | −0.009 | 0.0364 |
| Our DFT code | r2scan | 500 | Cs4Al4Sn4As8 | 30.378 | 9 | −87987.44643 | 6.9567 8.0293 | 0.672 | 0.0483 |
| Our DFT code | r2scan | 500 | Cs4Al4Sn4As8 | 30.378 | 20 | −87987.46680 | 6.9554 8.0282 | 0.667 | 0.0411 |
| Our DFT code | r2scan | 500 | Cs4Al4Sn4As8 | 30.378 | 9 | −87987.44643 | 6.9567 8.0293 |  |  |
| Our DFT code | r2scan | 500 | Cs4Al4Sn4As8 | 30.378 | 28 | −87987.46597 | 6.9554 8.2214 |  |  |

Its other runs
| Program | Run | Functional | Cutoff or basis | Atoms | k-mesh | Charge | Energy (eV) | Levels round the gap (eV) |
| --- | --- | --- | --- | --- | --- | --- | --- | --- |
| VASP | supercell | pbesol | 300 eV | 60 | one point |  | −259.64974 | 2.777 3.031 4.522 4.632 |
| VASP | supercell | pbesol | 300 eV | 60 | one point | -1 | −255.89349 | 2.846 3.189 4.486 4.591 |
| VASP | supercell | pbesol | 300 eV | 60 | one point | -1 | −255.91221 | 2.990 3.083 4.509 4.608 |
| VASP | supercell | pbesol | 300 eV | 60 | one point | +1 | −262.26202 | 2.753 3.006 3.383 4.515 |
| VASP | supercell | pbesol | 300 eV | 60 | one point | +1 | −262.26191 | 2.752 3.008 3.382 4.525 |
| VASP | supercell | pbesol | 300 eV | 60 | one point | +1 | −262.25702 | 2.756 3.008 3.358 4.510 |
| VASP | supercell | pbesol | 300 eV | 60 | one point |  | −259.10283 | 2.976 3.034 4.519 4.625; 2.752 3.001 3.352 4.525 |
| VASP | supercell | pbesol | 300 eV | 60 | one point |  | −259.10305 | 2.975 3.034 4.517 4.621; 2.750 3.003 3.347 4.523 |
| VASP | supercell | pbesol | 300 eV | 60 | one point |  | −259.10251 | 2.971 3.026 4.522 4.627; 2.753 3.003 3.337 4.529 |
| VASP | supercell | r2scan+rvv10 | 330 eV | 60 | one point |  | −1051.18792 | 3.223 3.452 5.232 5.337 |
| VASP | supercell | r2scan+rvv10 | 330 eV | 60 | one point | -1 | −1029.52427 | 3.368 3.533 5.176 5.272 |
| VASP | supercell | r2scan+rvv10 | 330 eV | 60 | one point | +1 | −1036.80827 | 3.143 3.390 3.846 5.201 |
| VASP | supercell | r2scan+rvv10 | 330 eV | 60 | one point |  | −1033.24568 | 3.339 3.401 5.188 5.286; 3.173 3.382 3.973 5.195 |
| VASP | supercell distorted for a carrier | pbesol | 300 eV | 60 | one point | -1 | −255.67249 | 2.973 3.554 4.485 4.584 |
| VASP | supercell distorted for a carrier | pbesol | 300 eV | 60 | one point | -1 | −255.66366 | 2.972 3.563 4.484 4.583 |
| VASP | supercell distorted for a carrier | r2scan+rvv10 | 330 eV | 60 | one point | -1 | −1029.25137 | 3.342 4.070 5.158 5.259 |
| VASP | supercell | pbesol | 300 eV | 60 | one point | -1 | −255.91238 | 2.990 3.084 4.507 4.606 |
| VASP | supercell | hse06 | 330 eV | 60 | one point | +1 | −283.97766 | 2.958 3.223 3.951 5.363 |
| VASP | supercell | hse06 | 330 eV | 60 | one point |  | −281.10274 | 3.005 3.281 5.390 5.512 |
| VASP | supercell | hse06 | 330 eV | 60 | one point |  | −280.44747 | 3.117 3.218 5.349 5.460; 2.955 3.212 4.065 5.356 |
| VASP | supercell | hse06 | 330 eV | 60 | one point | -1 | −276.79754 | 3.186 3.288 5.335 5.440 |
